# Thermoelectric transport: Li4Fe2SnBr14, polymorph S72

The nominal charges in Li4Fe2SnBr14 are Li +1, Fe +3, Sn +4 and Br -1.

Seebeck coefficient from the bands alone at 300 K, by net doping, for S72 with a gap of 1.80 eV, in μV/K (VASP, r²SCAN+U without spin–orbit coupling; BoltzTraP2; ± is the largest change with a tenth of the k-points left out)
| State | Carriers | 10¹⁸ per cm³ | 10¹⁹ | 10²⁰ | 10¹⁹, with the rate following the density of states |
| --- | --- | --- | --- | --- | --- |
| S72 | holes (too heavy for band transport) | +658 | +460 ± 8 | +270 | +369 |
| S72 | electrons (too heavy for band transport) | −685 | −486 ± 1 | −289 | −434 |

Spins
U − J is 2.2 eV on Fe d, as fixed by matching HSE06's moment in this compound. The moments were started parallel, as in the lowest of the calculated orders that fit this cell, though those were compared in another arrangement of the atoms, and the cell ended with 10.0 μB. That state is kept at every temperature. That parts the two spins' edges by 46 meV for holes and 572 meV for electrons. Once heat disorders the moments both spins would count alike, which can double a band's effective density of states and add up to (k/e) ln 2 to the size of its Seebeck coefficient.

No power factor or zT
Neither is given for holes and electrons, since their scattering wasn't calculated.
